# A search under pressure: Sn5PbCO4

DFT here is VASP in r²SCAN+rVV10.

P1 at 7.5 GPa, as DFT relaxed it:
P1; a 5.040, b 5.074, c 13.744, α 90.2, β 90.2, γ 91.8
Sn 0.979 0.975 0.336
Sn 0.473 0.474 0.652
Sn 0.973 0.975 0.652
Sn 0.467 0.464 0.351
Sn 0.475 0.976 0.828
Sn 0.979 0.479 0.166
Sn 0.475 0.974 0.152
Sn 0.975 0.477 0.828
Sn 0.974 0.977 0.974
Sn 0.477 0.476 0.973
Pb 0.475 0.968 0.493
Pb 0.973 0.478 0.501
C 0.729 0.234 0.068
C 0.221 0.719 0.066
O 0.228 0.697 0.271
O 0.224 0.224 0.739
O 0.724 0.226 0.736
O 0.743 0.771 0.228
O 0.235 0.202 0.234
O 0.223 0.726 0.736
O 0.723 0.727 0.739
O 0.756 0.281 0.277
Sn has 2 to 6 C/O at 2.02–2.37 Å.

VASP's OSZICAR for P1 at 7.5 GPa, and the stress from its OUTCAR, to which the script adds a correction for the finite basis (the Pulay stress):
       N       E                     dE             d eps       ncg     rms          rms(c)
DAV:   1    -0.435414865821E+03   -0.43541E+03   -0.58652E+00 40288   0.271E+01    0.325E+00
DAV:   2    -0.435380651798E+03    0.34214E-01   -0.97464E-01 41720   0.359E+01    0.210E+00
DAV:   3    -0.435412684331E+03   -0.32033E-01   -0.34279E-01 42032   0.127E+01    0.153E+00
DAV:   4    -0.435428796915E+03   -0.16113E-01   -0.92152E-02 41072   0.454E+00    0.545E-01
DAV:   5    -0.435431330715E+03   -0.25338E-02   -0.22565E-02 41960   0.214E+00    0.164E-01
DAV:   6    -0.435431277273E+03    0.53442E-04   -0.36898E-03 40312   0.997E-01    0.807E-02
DAV:   7    -0.435431212806E+03    0.64467E-04   -0.10668E-03 41984   0.581E-01    0.529E-02
DAV:   8    -0.435431119962E+03    0.92844E-04   -0.27313E-04 41200   0.221E-01    0.199E-02
DAV:   9    -0.435431102793E+03    0.17169E-04   -0.64591E-05 30280   0.156E-01    0.887E-03
DAV:  10    -0.435431059050E+03    0.43742E-04   -0.16556E-05 21312   0.701E-02    0.472E-03
DAV:  11    -0.435431066567E+03   -0.75166E-05   -0.62786E-06 18472   0.619E-02    0.264E-03
DAV:  12    -0.435431062198E+03    0.43690E-05   -0.31398E-06 16584   0.497E-02
   1 F= -.43543106E+03 E0= -.43542120E+03  d E =-.197293E-01
  in kB      72.14294    72.16353    72.24890     0.12762    -0.03735    -0.01283
  external pressure =       72.19 kB  Pullay stress =        0.00 kB

S3044 at 7.5 GPa, as DFT relaxed it:
P1; a 6.506, b 9.937, c 11.761, α 90.1, β 90.0, γ 109.1
Sn 0.430 0.609 0.916
Sn 0.430 0.608 0.584
Sn 0.569 0.387 0.083
Sn 0.572 0.392 0.414
Sn 0.834 0.914 0.081
Sn 0.830 0.909 0.418
Sn 0.206 0.159 0.260
Sn 0.794 0.837 0.752
Sn 0.167 0.091 0.913
Sn 0.018 0.302 0.754
Sn 0.931 0.609 0.916
Sn 0.931 0.608 0.585
Sn 0.070 0.386 0.083
Sn 0.072 0.390 0.415
Sn 0.332 0.915 0.080
Sn 0.331 0.911 0.418
Sn 0.672 0.091 0.581
Sn 0.705 0.158 0.250
Sn 0.296 0.838 0.750
Sn 0.671 0.087 0.913
Pb 0.531 0.301 0.751
Pb 0.479 0.708 0.248
Pb 0.162 0.082 0.595
Pb 0.980 0.706 0.249
C 0.469 0.685 0.751
C 0.532 0.311 0.249
C 0.969 0.686 0.751
C 0.031 0.310 0.249
O 0.606 0.461 0.582
O 0.253 0.252 0.449
O 0.252 0.251 0.040
O 0.750 0.748 0.955
O 0.750 0.748 0.547
O 0.394 0.540 0.416
O 0.392 0.536 0.083
O 0.607 0.461 0.916
O 0.106 0.458 0.586
O 0.751 0.251 0.453
O 0.750 0.248 0.044
O 0.250 0.748 0.955
O 0.250 0.748 0.548
O 0.898 0.539 0.416
O 0.896 0.535 0.083
O 0.105 0.457 0.911
Sn has 1 to 6 C/O at 2.07–2.46 Å; Pb has 1 or 2 O at 2.35–2.53 Å.

VASP's OSZICAR for S3044 at 7.5 GPa, and the stress from its OUTCAR, to which the script adds a correction for the finite basis (the Pulay stress):
       N       E                     dE             d eps       ncg     rms          rms(c)
DAV:   1    -0.871981238504E+03   -0.87198E+03   -0.15969E+01 41475   0.353E+01    0.621E+00
DAV:   2    -0.871233987287E+03    0.74725E+00   -0.23726E+00 42645   0.313E+01    0.309E+00
DAV:   3    -0.871361927768E+03   -0.12794E+00   -0.12569E+00 43260   0.799E+00    0.206E+00
DAV:   4    -0.871385267237E+03   -0.23339E-01   -0.19994E-01 42780   0.697E+00    0.903E-01
DAV:   5    -0.871376436937E+03    0.88303E-02   -0.84755E-02 42885   0.388E+00    0.290E-01
DAV:   6    -0.871377957516E+03   -0.15206E-02   -0.26516E-02 42660   0.132E+00    0.269E-01
DAV:   7    -0.871378090771E+03   -0.13325E-03   -0.26695E-03 43095   0.399E-01    0.222E-01
DAV:   8    -0.871377821360E+03    0.26941E-03   -0.72458E-04 34980   0.563E-01    0.137E-01
DAV:   9    -0.871377371971E+03    0.44939E-03   -0.49354E-04 34980   0.172E-01    0.395E-02
DAV:  10    -0.871377404394E+03   -0.32423E-04   -0.12683E-04 29940   0.155E-01    0.240E-02
DAV:  11    -0.871377385426E+03    0.18969E-04   -0.32082E-05 21315   0.587E-02    0.196E-02
DAV:  12    -0.871377340768E+03    0.44658E-04   -0.10612E-05 17670   0.114E-01    0.906E-03
DAV:  13    -0.871377306252E+03    0.34516E-04   -0.34610E-05 20115   0.490E-02    0.464E-03
DAV:  14    -0.871377306103E+03    0.14911E-06   -0.12425E-05 16950   0.579E-02
   1 F= -.87137731E+03 E0= -.87136122E+03  d E =-.321641E-01
  in kB      72.10954    72.78351    73.01661    -0.01500     0.03948    -0.01569
  external pressure =       72.64 kB  Pullay stress =        0.00 kB

S3093 at 7.5 GPa, as DFT relaxed it:
P1; a 6.509, b 9.514, c 11.577, α 90.1, β 90.2, γ 90.1
Sn 0.874 0.612 0.920
Sn 0.873 0.614 0.579
Sn 0.124 0.377 0.082
Sn 0.117 0.404 0.405
Sn 0.134 0.919 0.082
Sn 0.131 0.911 0.415
Sn 0.876 0.086 0.582
Sn 0.877 0.145 0.263
Sn 0.123 0.844 0.739
Sn 0.874 0.080 0.912
Sn 0.373 0.613 0.924
Sn 0.371 0.607 0.590
Sn 0.624 0.379 0.074
Sn 0.628 0.401 0.417
Sn 0.617 0.918 0.082
Sn 0.617 0.909 0.421
Sn 0.376 0.099 0.580
Sn 0.379 0.151 0.262
Sn 0.624 0.840 0.743
Sn 0.371 0.082 0.903
Pb 0.120 0.300 0.747
Pb 0.872 0.703 0.250
Pb 0.630 0.296 0.749
Pb 0.376 0.712 0.252
C 0.876 0.691 0.751
C 0.127 0.295 0.247
C 0.867 0.550 0.401
C 0.370 0.694 0.758
O 0.129 0.461 0.584
O 0.861 0.244 0.443
O 0.864 0.243 0.045
O 0.121 0.736 0.979
O 0.136 0.759 0.552
O 0.867 0.521 0.092
O 0.122 0.462 0.918
O 0.616 0.464 0.593
O 0.390 0.258 0.441
O 0.382 0.242 0.043
O 0.627 0.739 0.973
O 0.621 0.316 0.245
O 0.608 0.757 0.556
O 0.375 0.541 0.413
O 0.381 0.521 0.091
O 0.623 0.466 0.909
Sn has 1 to 6 C/O at 2.06–2.34 Å; Pb has 2 C/O at 2.27–2.60 Å.

VASP's OSZICAR for S3093 at 7.5 GPa, and the stress from its OUTCAR, to which the script adds a correction for the finite basis (the Pulay stress):
       N       E                     dE             d eps       ncg     rms          rms(c)
DAV:   1    -0.871444600788E+03   -0.87144E+03   -0.14333E+01 34800   0.297E+01    0.569E+00
DAV:   2    -0.871043755040E+03    0.40085E+00   -0.18422E+00 34350   0.284E+01    0.297E+00
DAV:   3    -0.871147024262E+03   -0.10327E+00   -0.96615E-01 34860   0.769E+00    0.180E+00
DAV:   4    -0.871169209090E+03   -0.22185E-01   -0.17095E-01 34200   0.615E+00    0.783E-01
DAV:   5    -0.871164869332E+03    0.43398E-02   -0.67352E-02 34680   0.375E+00    0.271E-01
DAV:   6    -0.871166111552E+03   -0.12422E-02   -0.19958E-02 34095   0.126E+00    0.257E-01
DAV:   7    -0.871166198949E+03   -0.87397E-04   -0.21860E-03 35340   0.396E-01    0.231E-01
DAV:   8    -0.871165897134E+03    0.30181E-03   -0.55387E-04 33240   0.507E-01    0.128E-01
DAV:   9    -0.871165399675E+03    0.49746E-03   -0.58233E-04 32145   0.305E-01    0.693E-02
DAV:  10    -0.871165471347E+03   -0.71672E-04   -0.14778E-04 27585   0.262E-01    0.294E-02
DAV:  11    -0.871165450046E+03    0.21300E-04   -0.44498E-05 17010   0.741E-02    0.232E-02
DAV:  12    -0.871165452756E+03   -0.27093E-05   -0.79608E-06 14415   0.101E-01
   1 F= -.87116545E+03 E0= -.87113893E+03  d E =-.530529E-01
  in kB      71.98489    72.08188    72.13286    -0.01877     0.02655    -0.02054
  external pressure =       72.07 kB  Pullay stress =        0.00 kB

Sn at 7.5 GPa, as DFT relaxed it:
I41/amd (origin choice 1); a 5.618, b 5.618, c 3.124, α 90.0, β 90.0, γ 90.0
Sn 4a 0.000 0.000 0.000
Sn has 6 neighbours at 2.92–3.12 Å.

VASP's OSZICAR for Sn at 7.5 GPa, and the stress from its OUTCAR, to which the script adds a correction for the finite basis (the Pulay stress):
       N       E                     dE             d eps       ncg     rms          rms(c)
DAV:   1    -0.483569671792E+02   -0.48357E+02   -0.85340E-01 19720   0.185E+01    0.967E-01
DAV:   2    -0.483620632175E+02   -0.50960E-02   -0.26286E-02 19944   0.496E+00    0.755E-01
DAV:   3    -0.483669026567E+02   -0.48394E-02   -0.12785E-02 17224   0.324E+00    0.147E-01
DAV:   4    -0.483669788121E+02   -0.76155E-04   -0.92961E-04 18144   0.144E+00    0.542E-02
DAV:   5    -0.483669396047E+02    0.39207E-04   -0.32718E-04 17816   0.164E-01    0.252E-02
DAV:   6    -0.483669379856E+02    0.16192E-05   -0.29332E-05 13504   0.618E-02    0.633E-03
DAV:   7    -0.483669189924E+02    0.18993E-04   -0.36194E-06 13188   0.501E-02    0.125E-03
DAV:   8    -0.483669281432E+02   -0.91509E-05   -0.52378E-07  8528   0.292E-02    0.180E-03
DAV:   9    -0.483669267073E+02    0.14359E-05   -0.20013E-07  7528   0.146E-02    0.250E-04
DAV:  10    -0.483669268928E+02   -0.18552E-06   -0.17016E-07  7428   0.165E-02
   1 F= -.48366927E+02 E0= -.48365230E+02  d E =-.339406E-02
  in kB      77.30307    77.30307    55.76812     0.00000     0.00000     0.00000
  external pressure =       70.12 kB  Pullay stress =        0.00 kB

Pb at 7.5 GPa, as DFT relaxed it:
Fm-3m; a 4.776, b 4.776, c 4.776, α 90.0, β 90.0, γ 90.0
Pb 4b 0.500 0.000 0.000
Pb has 12 neighbours at 3.38 Å.

VASP's OSZICAR for Pb at 7.5 GPa, and the stress from its OUTCAR, to which the script adds a correction for the finite basis (the Pulay stress):
       N       E                     dE             d eps       ncg     rms          rms(c)
DAV:   1    -0.554968430501E+02   -0.55497E+02   -0.19126E-01  5264   0.645E+00    0.333E-01
DAV:   2    -0.554921149342E+02    0.47281E-02   -0.98524E-03  5520   0.146E+00    0.118E-01
DAV:   3    -0.554918811222E+02    0.23381E-03   -0.19640E-03  5600   0.628E-01    0.387E-02
DAV:   4    -0.554919634240E+02   -0.82302E-04   -0.16971E-04  5664   0.709E-02    0.522E-03
DAV:   5    -0.554919660618E+02   -0.26379E-05   -0.21205E-06  5312   0.121E-02    0.308E-03
DAV:   6    -0.554919696915E+02   -0.36296E-05   -0.81988E-07  5792   0.370E-03    0.806E-04
DAV:   7    -0.554919702175E+02   -0.52604E-06   -0.32455E-08  3872   0.220E-03    0.125E-04
DAV:   8    -0.554919700914E+02    0.12608E-06   -0.59254E-09  2912   0.493E-04
   1 F= -.55491970E+02 E0= -.55489182E+02  d E =-.557566E-02
  in kB      71.84941    71.84941    71.84941     0.00000    -0.00000    -0.00000
  external pressure =       71.85 kB  Pullay stress =        0.00 kB

SnO2 at 7.5 GPa, as DFT relaxed it:
P42/mnm; a 4.684, b 4.684, c 3.181, α 90.0, β 90.0, γ 90.0
Sn 2b 0.000 0.000 0.500
O 4f 0.695 0.305 0.500
Sn has 6 O at 2.02–2.05 Å.

VASP's OSZICAR for SnO2 at 7.5 GPa, and the stress from its OUTCAR, to which the script adds a correction for the finite basis (the Pulay stress):
       N       E                     dE             d eps       ncg     rms          rms(c)
DAV:   1    -0.832863448256E+02   -0.83286E+02   -0.18107E+00  4032   0.265E+01    0.234E+00
DAV:   2    -0.832853744939E+02    0.97033E-03   -0.89826E-02  3648   0.939E+00    0.181E+00
DAV:   3    -0.832871603623E+02   -0.17859E-02   -0.10728E-02  3712   0.134E+00    0.594E-01
DAV:   4    -0.832874041738E+02   -0.24381E-03   -0.62699E-04  3904   0.806E-01    0.577E-02
DAV:   5    -0.832874325194E+02   -0.28346E-04   -0.10847E-04  3824   0.192E-01    0.199E-02
DAV:   6    -0.832874294235E+02    0.30958E-05   -0.38129E-06  3184   0.889E-02    0.598E-03
DAV:   7    -0.832874298892E+02   -0.46562E-06   -0.17838E-06  2352   0.180E-02
   1 F= -.83287430E+02 E0= -.83287430E+02  d E =-.104832E-13
  in kB      71.86938    71.86938    71.80871     0.00000     0.00000     0.00000
  external pressure =       71.85 kB  Pullay stress =        0.00 kB

C at 7.5 GPa, as DFT relaxed it:
P63/mmc; a 2.441, b 2.441, c 6.043, α 90.0, β 90.0, γ 120.0
C 2b 0.000 0.000 0.250
C 2c 0.333 0.667 0.250
C–C contacts of 1.41 Å.

VASP's OSZICAR for C at 7.5 GPa, and the stress from its OUTCAR, to which the script adds a correction for the finite basis (the Pulay stress):
       N       E                     dE             d eps       ncg     rms          rms(c)
DAV:   1    -0.394356025264E+02   -0.39436E+02   -0.58552E-01  6872   0.958E+00    0.556E-01
DAV:   2    -0.394329810200E+02    0.26215E-02   -0.74786E-03  7600   0.715E-01    0.324E-01
DAV:   3    -0.394323775401E+02    0.60348E-03   -0.15090E-03  8272   0.332E-01    0.409E-02
DAV:   4    -0.394323831139E+02   -0.55738E-05   -0.61323E-05  8096   0.553E-02    0.138E-02
DAV:   5    -0.394323832158E+02   -0.10190E-06   -0.24258E-06  7976   0.145E-02
   1 F= -.39432383E+02 E0= -.39432319E+02  d E =-.127546E-03
  in kB      70.03396    70.03396    69.24961    -0.00000    -0.00000     0.00000
  external pressure =       69.77 kB  Pullay stress =        0.00 kB
